# Phonons of Na2MnF6 in DFT: Na4MnSiPt2Pb4CSeF36

Calculated with VASP (r²SCAN+rVV10) and phonopy.

## The displacements

| Run | Atom | Displacement (Å) | Energy above the undisplaced cell (meV) | Restoring force over displacement (eV/Å²) | Electronic steps |
| --- | --- | --- | --- | --- | --- |
| 1 | F 1 | 0.0175 0.0000 0.0098 | 5.91 | 17.148 | 20 |
| 2 | F 1 | −0.0087 0.0151 0.0098 | 3.30 | 4.746 | 21 |
| 3 | F 1 | −0.0087 −0.0151 0.0098 | 4.08 | 7.582 | 20 |
| 4 | F 4 | 0.0175 0.0000 0.0098 | 3.68 | 6.548 | 22 |
| 5 | F 4 | −0.0087 0.0151 0.0098 | 6.09 | 17.750 | 22 |
| 6 | F 4 | −0.0087 −0.0151 0.0098 | 3.27 | 4.162 | 20 |
| 7 | F 7 | 0.0175 0.0000 0.0098 | 3.78 | 6.529 | 22 |
| 8 | F 7 | −0.0087 0.0151 0.0098 | 3.48 | 4.792 | 20 |
| 9 | F 7 | −0.0087 −0.0151 0.0098 | 5.54 | 16.029 | 22 |
| 10 | F 22 | 0.0175 0.0000 0.0098 | 3.34 | 4.569 | 21 |
| 11 | F 22 | −0.0087 0.0151 0.0098 | 5.73 | 17.251 | 21 |
| 12 | F 22 | −0.0087 −0.0151 0.0098 | 3.72 | 6.331 | 22 |
| 13 | F 28 | 0.0175 0.0000 0.0098 | 3.83 | 7.514 | 21 |
| 14 | F 28 | −0.0087 0.0151 0.0098 | 3.59 | 5.407 | 24 |
| 15 | F 28 | −0.0087 −0.0151 0.0098 | 5.19 | 14.169 | 21 |
| 16 | F 34 | 0.0175 0.0000 0.0098 | 3.64 | 6.909 | 25 |
| 17 | F 34 | −0.0087 0.0151 0.0098 | 5.76 | 16.387 | 24 |
| 18 | F 34 | −0.0087 −0.0151 0.0098 | 3.60 | 5.449 | 20 |
| 19 | Na 55 | 0.0175 0.0000 0.0098 | 3.27 | 4.192 | 21 |
| 20 | Na 55 | −0.0087 0.0151 0.0098 | 3.33 | 4.630 | 22 |
| 21 | Na 55 | −0.0087 −0.0151 0.0098 | 3.49 | 5.497 | 20 |
| 22 | Na 58 | 0.0175 0.0000 0.0098 | 3.07 | 3.468 | 22 |
| 23 | Na 58 | −0.0087 0.0151 0.0098 | 3.13 | 3.725 | 24 |
| 24 | Na 58 | −0.0087 −0.0151 0.0098 | 3.04 | 3.630 | 24 |
| 25 | Mn 73 | 0.0175 0.0000 0.0098 | 10.84 | 42.083 | 24 |
| 26 | Mn 76 | 0.0175 0.0000 0.0098 | 10.94 | 42.640 | 22 |
| 27 | Mn 79 | 0.0175 0.0000 0.0098 | 10.82 | 42.039 | 24 |
| 28 | F 1 | −0.0175 0.0000 −0.0098 | 5.47 | 15.552 | 21 |
| 29 | F 1 | 0.0087 −0.0151 −0.0098 | 3.45 | 4.712 | 24 |
| 30 | F 1 | 0.0087 0.0151 −0.0098 | 3.84 | 7.698 | 20 |
| 31 | F 4 | −0.0175 0.0000 −0.0098 | 3.73 | 6.356 | 21 |
| 32 | F 4 | 0.0087 −0.0151 −0.0098 | 5.60 | 16.446 | 20 |
| 33 | F 4 | 0.0087 0.0151 −0.0098 | 3.25 | 4.197 | 20 |
| 34 | F 7 | −0.0175 0.0000 −0.0098 | 3.67 | 6.505 | 20 |
| 35 | F 7 | 0.0087 −0.0151 −0.0098 | 3.30 | 4.825 | 21 |
| 36 | F 7 | 0.0087 0.0151 −0.0098 | 6.02 | 17.600 | 21 |
| 37 | F 22 | −0.0175 0.0000 −0.0098 | 3.34 | 4.564 | 24 |
| 38 | F 22 | 0.0087 −0.0151 −0.0098 | 6.22 | 18.363 | 21 |
| 39 | F 22 | 0.0087 0.0151 −0.0098 | 3.68 | 6.393 | 22 |
| 40 | F 28 | −0.0175 0.0000 −0.0098 | 4.01 | 7.453 | 24 |
| 41 | F 28 | 0.0087 −0.0151 −0.0098 | 3.44 | 5.446 | 20 |
| 42 | F 28 | 0.0087 0.0151 −0.0098 | 5.57 | 15.426 | 20 |
| 43 | F 34 | −0.0175 0.0000 −0.0098 | 3.93 | 6.722 | 22 |
| 44 | F 34 | 0.0087 −0.0151 −0.0098 | 5.45 | 15.385 | 23 |
| 45 | F 34 | 0.0087 0.0151 −0.0098 | 3.43 | 5.464 | 22 |
| 46 | Na 55 | −0.0175 0.0000 −0.0098 | 3.25 | 4.531 | 20 |
| 47 | Na 55 | 0.0087 −0.0151 −0.0098 | 3.49 | 5.032 | 21 |
| 48 | Na 55 | 0.0087 0.0151 −0.0098 | 3.41 | 5.570 | 20 |
| 49 | Na 58 | −0.0175 0.0000 −0.0098 | 3.04 | 3.141 | 20 |
| 50 | Na 58 | 0.0087 −0.0151 −0.0098 | 3.15 | 3.459 | 20 |
| 51 | Na 58 | 0.0087 0.0151 −0.0098 | 3.03 | 3.105 | 22 |
| 52 | Mn 73 | −0.0175 0.0000 −0.0098 | 10.79 | 41.955 | 22 |
| 53 | Mn 76 | −0.0175 0.0000 −0.0098 | 11.00 | 42.855 | 24 |
| 54 | Mn 79 | −0.0175 0.0000 −0.0098 | 10.82 | 42.047 | 22 |

## The run that the report quotes

```
DAV:  18    -0.595006017131E+03   -0.76384E-04   -0.10893E-04  2904   0.863E-02    0.291E-02
DAV:  19    -0.595006049578E+03   -0.32447E-04   -0.29101E-05  1832   0.636E-02    0.135E-02
DAV:  20    -0.595006043317E+03    0.62609E-05   -0.12958E-05  1792   0.291E-02    0.542E-03
DAV:  21    -0.595006048618E+03   -0.53011E-05   -0.31074E-06  1168   0.232E-02    0.275E-03
DAV:  22    -0.595006045914E+03    0.27044E-05   -0.30894E-06  1224   0.140E-02    0.149E-03
DAV:  23    -0.595006041632E+03    0.42813E-05   -0.20616E-06  1104   0.179E-02    0.157E-03
DAV:  24    -0.595006039860E+03    0.17717E-05   -0.11886E-06  1104   0.112E-02
   1 F= -.59500604E+03 E0= -.59500604E+03  d E =-.107123E-19  mag=    27.0000
```

```
  FREE ENERGIE OF THE ION-ELECTRON SYSTEM (eV)
  ---------------------------------------------------
  free  energy   TOTEN  =      -595.00603986 eV

  energy  without entropy=     -595.00603986  energy(sigma->0) =     -595.00603986
 POSITION                                       TOTAL-FORCE (eV/Angst)
 -----------------------------------------------------------------------------------
     -1.32428      0.67810     11.48056        -0.000539      0.001853     -0.000640
      7.62833      0.67810      6.47850        -0.223549      0.090306     -0.163369
     -1.32428      0.67810      6.47850        -0.005025      0.003292     -0.003679
      1.22102     -6.01410      8.98242         0.007221     -0.006141     -0.002088
     -3.25529      1.73909      3.98036         0.005980     -0.008035     -0.010523
     -3.25529      1.73909      8.98242         0.001991     -0.004538     -0.005442
     -4.64312      1.11282     11.05891         0.000120     -0.002511     -0.002625
      4.30949      1.11282      6.05685         0.003812     -0.006540      0.003312
     -4.64312      1.11282      6.05685        -0.002056     -0.003098     -0.002280
      1.35784     -4.57748      6.05685         0.005737     -0.000371      0.000385
      1.35784     -4.57748     11.05891         0.014740     -0.001299      0.004786
     -3.11847      3.17571      6.05685         0.001880     -0.000897     -0.003276
     -3.22691     -6.94538      6.47850        -0.099843     -0.033254      0.009840
      1.24940      0.80781      6.47850         0.000930      0.000771      0.004634
      1.24940      0.80781     11.48056         0.001699     -0.000472     -0.000694
      3.13374      1.94962      3.98036         0.010293      0.009089      0.004327
      3.13374      1.94962      8.98242        -0.001830      0.001574     -0.003549
     -5.81887      1.94962      8.98242        -0.004521      0.001081     -0.005719
      0.12155     -3.68870      8.98242         0.003725      0.001263     -0.002342
      4.59786      4.06449      8.98242         0.003094      0.003639     -0.003670
      0.12155     -3.68870      3.98036        -0.000421     -0.000601     -0.004422
      0.07489      1.48591      3.52562        -0.058377     -0.054497     -0.065888
      0.07489      1.48591      8.52768        -0.001457      0.005536      0.004784
      0.07489      1.48591     13.52974        -0.003789      0.003786      0.006910
     -1.19101     -4.28854      6.05685        -0.002115      0.005375     -0.001411
      3.28530      3.46465      6.05685        -0.000067      0.003694     -0.000766
      3.28530      3.46465     11.05891        -0.001568      0.005204     -0.001002
     -4.35476     -4.06449      6.02376         0.000392     -0.002431      0.002413
      0.12155      3.68870      6.02376         0.003809     -0.001680      0.004198
      0.12155      3.68870     11.02582         0.004704     -0.003676      0.005818
      0.07489     -1.48591      6.47850        -0.004311     -0.002564      0.001478
      0.07489     -1.48591     11.48056        -0.001598     -0.001990     -0.001276
     -4.40142      6.26727      6.47850        -0.055226     -0.050242     -0.067957
     -3.11848     -3.17571      8.94933         0.006517      0.001696      0.000182
      1.35783      4.57748      8.94933         0.008132      0.000376      0.000935
     -3.11848     -3.17571      3.94727         0.007089      0.001507     -0.000045
     -1.19102      4.28854      3.94727        -0.005040     -0.005183     -0.000957
     -1.19102      4.28854      8.94933         0.005060     -0.005507      0.005280
      3.28529     -3.46465      8.94933        -0.002086     -0.006343      0.001352
     -1.32428     -0.67810      8.52768        -0.004848     -0.004117      0.004726
     -1.32428     -0.67810     13.52974        -0.004942     -0.003222      0.010944
     -1.32428     -0.67810      3.52562        -0.118797     -0.031656      0.019894
     -3.25529     -1.73909      6.02376         0.000293      0.004512      0.002026
     -3.25529     -1.73909     11.02582         0.002280      0.004834      0.004249
      5.69733     -1.73909      6.02376         0.014472      0.013866      0.013709
      3.13374     -1.94962     11.02582        -0.002982     -0.002179      0.003377
     -1.34257      5.80357      6.02376        -0.000051     -0.004987     -0.000941
      3.13374     -1.94962      6.02376         0.002294     -0.005091      0.005438
     -4.64313     -1.11282      8.94933        -0.002905      0.005686     -0.001358
      4.30948     -1.11282      3.94727         0.004149     -0.000750      0.005853
      4.30948     -1.11282      8.94933        -0.001219      0.006771     -0.001349
      1.24940     -0.80781     13.52974         0.001390     -0.000514      0.002968
      1.24940     -0.80781      3.52562        -0.179954      0.081543     -0.136141
      1.24940     -0.80781      8.52768         0.005519     -0.001481      0.004937
      3.16050     -5.47415     10.00412        -0.001143      0.019333     -0.015450
     -1.31581      2.27904      5.00206         0.006116      0.004195     -0.000660
     -1.31581      2.27904     10.00412        -0.003663      0.003919     -0.003592
      1.66161     -2.87799     12.50515         0.000612     -0.001492      0.002852
     -2.81470      4.87520      7.50309         0.001811      0.015911      0.013891
      1.66161     -2.87799      7.50309        -0.001873     -0.001032     -0.001433
     -2.81470     -4.87520      7.50309         0.000174     -0.014413      0.005131
      1.66161      2.87799      7.50309        -0.000291     -0.000053     -0.000481
      1.66161      2.87799     12.50515         0.003184     -0.000595      0.002693
     -1.31581     -2.27904      5.00206         0.007456     -0.006896      0.002797
     -1.31581     -2.27904     10.00412        -0.003401     -0.003908     -0.003934
      3.16050      5.47415     10.00412        -0.004702     -0.015799     -0.012296
     -3.32322     -0.00000     12.50515        -0.007452      0.001122     -0.001149
      5.62939      0.00000      7.50309        -0.032066     -0.001275      0.008079
     -3.32322      0.00000      7.50309        -0.000849      0.001465      0.004471
     -6.32100     -0.00000     10.00412         0.002455      0.003022      0.008019
      2.63161     -0.00000      5.00206        -0.016157     -0.004394     -0.021748
      2.63161      0.00000     10.00412         0.002337      0.000415     -0.002776
      0.00000     -5.16880      5.01750        -0.002141     -0.000416      0.001193
      4.47631      2.58439      5.01750        -0.025688      0.000828     -0.016776
     -4.47630      2.58439      5.01750        -0.002189      0.001149      0.005063
     -0.01746     -0.00000      2.49127         0.756663     -0.000655      0.404560
      0.00000      0.00000      7.50309         0.005871     -0.000407     -0.009779
     -0.00000     -0.00000     12.50515         0.006194      0.000478     -0.009677
     -4.47631     -2.58439      9.98868        -0.002772     -0.000533      0.005426
     -0.00000      5.16880      9.98868        -0.025382      0.000386     -0.015672
      4.47630     -2.58439      9.98868        -0.001307     -0.001741      0.005906
 -----------------------------------------------------------------------------------
    total drift:                                0.000467     -0.000941     -0.001602
```

## Frequencies at the wave vectors that the supercell holds, in THz

(−0.333, 0.333, 0.333): 1.41 1.56 1.59 1.70 1.72 1.76 1.91 1.98 1.99 2.45 2.63 2.88 3.10 3.28 3.36 4.01 4.03 4.41 5.06 5.15 5.17 5.32 5.55 5.60 5.73 5.82 6.01 6.39 6.47 6.51 6.66 6.85 6.86 7.05 7.25 7.33 7.35 7.42 7.66 7.70 7.76 7.90 8.03 8.23 8.41 9.22 9.29 9.41 9.44 9.52 9.55 9.82 10.01 10.02 10.23 10.26 10.41 10.95 11.05 11.06 11.14 11.73 11.84 15.39 15.46 15.48 15.63 15.98 16.00 18.16 18.16 18.35 18.58 18.65 18.66 18.76 18.82 18.86 19.94 19.96 20.07

Further known sources of error: the electrons' incomplete convergence; the phonons' missing dipole–dipole term.
